# Carrier masses: Ca9Ge4Kr5O27, polymorph S3

The nominal charges in Ca9Ge4Kr5O27 are Ca +2, Ge +4, Kr +4 and O -2.

Band edges (VASP, r²SCAN without spin–orbit coupling; interpolated by BoltzTraP2)
| State | Share that it stands for at 300 K | k-points | Valence top (eV) | Conduction bottom (eV) | Gap (eV) | Fit's miss at held-out points (meV) |
| --- | --- | --- | --- | --- | --- | --- |
| S3 | 1.00 | 100 | 1.630 | 2.380 | 0.750 | 0.1 |

Spins
No Hubbard term is added. The moments were started parallel, which needn't be the lowest order, with a net 8 μB. The cell ended with 6.0 μB, so some have changed size or turned. That state is kept at every temperature. That parts the two spins' edges by 645 meV for holes and 139 meV for electrons. Once heat disorders the moments both spins would count alike, which can double a band's effective density of states and add up to (k/e) ln 2 to the size of its Seebeck coefficient.

Effective masses at 300 K and a net doping of 10¹⁷ per cm³, in mₑ (BoltzTraP2; the conductivity mass is the harmonic mean of three perpendicular axes; k and [u v w], a lattice direction within 8°, refer to the cell that was run, which may be oblique and unlike the conventional one, and directions in round brackets are Cartesian in its frame; ± is the largest change with a tenth of the k-points left out)
| State | Carriers | Edge at k | Valleys there, with spin | Band's width (eV) | Conductivity mass | Lightest | Heaviest | Density-of-states mass |
| --- | --- | --- | --- | --- | --- | --- | --- | --- |
| S3 | holes | (0.5, 0.5, 0.5) | 1 | 0.06 | over 30 | 18 along [1 0 0] | over 30 along [1 1 2] | flat |
| S3 | electrons | (0, 0, 0.5) | 1 | 0.03 | over 30 | over 30 along [1 0 0] | over 30 along [1 1 2] | flat |

The undoped crystal, with the gap for atoms at rest as these bands have it
| State | T (K) | Gap (eV) | N_c (per cm³) | N_v (per cm³) | Carriers of each kind (per cm³) |
| --- | --- | --- | --- | --- | --- |
| S3 | 300 | 0.75 | 7.3×10²⁰ | 5.3×10²⁰ | 3.2×10¹⁴ |
| S3 | 600 | 0.75 | 9.9×10²⁰ | 7.6×10²⁰ | 6.2×10¹⁷ |
| S3 | 900 | 0.75 | 1.2×10²¹ | 8.7×10²⁰ | 8.3×10¹⁸ |

No mobility from the Boltzmann equation
For holes and electrons: Moments that heat has disordered would scatter the carriers and change their bands, which this calculation leaves out.

Wall time and hardware
VASP, r²SCAN, the density and the bands at 100 k-points, with their fit; 45 atoms; 3043 s on 60 CPUs (AMD EPYC)
BoltzTraP2, four fits of the bands with their transport sums; 45 atoms; 8 s on 4 CPUs (AMD EPYC)
BoltzTraP2, one fit with the sums for the Hall factor; 45 atoms; 8 s on 16 CPUs (AMD EPYC)
